# Local structure and the atoms' vibrations: Li4Fe2SnBr14, polymorph S271

The nominal charges in Li4Fe2SnBr14 are Li +1, Fe +3, Sn +4 and Br -1.

Local structure and the atoms' vibrations of polymorph S271: near contacts, from the learned potential's harmonic phonons
| Pair | Contacts in the primitive cell | Mean length (Å) | Static variance (Å²) | Thermal σ² at 20 K (Å²) | At 300 K | Range of lengths (Å) | Range of σ² at 300 K |
| --- | --- | --- | --- | --- | --- | --- | --- |
| Li–Br | 24 | 2.732 | 0.0027 | 0.0140 | 0.0403 | 2.617 to 2.828 | 0.0239 to 0.0671 |
| Fe–Br | 8 | 2.349 | 0.0005 | 0.0019 | 0.0035 | 2.327 to 2.374 | 0.0031 to 0.0039 |
| Sn–Br | 6 | 2.597 | 0.0002 | 0.0018 | 0.0045 | 2.582 to 2.615 | 0.0043 to 0.0049 |

The atoms' vibrations in S271, where β is the reduced partition function ratio for a nominal isotope one unit heavier than the element's mean mass
| Element | Kinetic energy at 300 K (meV) | Mean force constant (N/m) | 1000 ln β per mass unit at 300 K | At 600 K |
| --- | --- | --- | --- | --- |
| Li | 42.38 | 20 | 17.55 | 4.47 |
| Fe | 43.06 | 196 | 2.91 | 0.75 |
| Br | 39.89 | 72 | 0.53 | 0.13 |
| Sn | 40.96 | 210 | 0.71 | 0.18 |

Limits and warnings
The motion is harmonic, so the peaks are symmetric. These values have no error bar of their own. In a shaken cell the potential's harmonic forces are 1.02 times r²SCAN+rVV10's (with parallel spins, and no U), and σ² goes as the inverse square root of that ratio when cold and as its inverse when hot.
For these phonons DFT's structure of S271 was relaxed afresh in the learned potential, which changed it by −2.1% in volume and up to 0.41 Å in an atom's place. The phonons are those of the result, which can differ from the search's structure too.
With the force constants interpolated between the supercell's own wave vectors, S271 has imaginary modes down to 0.28i THz, which are left out of any sum that meets them. At q = (0, 1/2, 1/2) in the conventional cell's reciprocal axes, interpolation gives 0.27i THz, and a supercell that holds that wave vector gives 0.18 THz. So that mode is an artefact of the interpolation.
The potential has no spins, so magnetic order, its heat capacity and its coupling to the lattice are left out.
In S271 51% of the rms force at 600 K isn't harmonic, so its values at that temperature and above are rough.
For Li in S271 63% of the rms force isn't harmonic at 300 K, so that element's motion is rough from there.
No separate long-range electric term is added to the phonons, so the splitting of longitudinal from transverse optical modes is missing at Γ and rough near it.

Wall time and hardware
The phonons, the pair distributions and the neutron spectra together, in the learned potential, for S271 (21 atoms in the cell): 8 s on one H100 and 20 CPU cores, both shared with up to five other calculations.
